# HSE06 under pressure for S1: Na5SbO

Its self-consistent runs, the preliminary ones and those for corrections included. Energies and band edges depend on the cutoff and k-points, and different programs and functionals share no zero. A gap that is reported also takes in k-points off these meshes
| Program | Functional | Cutoff (eV) | Cell | Å³/atom | k-points | Energy (eV) | Band edges on its mesh (eV) | Pressure (GPa) | Largest force (eV/Å) |
| --- | --- | --- | --- | --- | --- | --- | --- | --- | --- |
| Our DFT code | r2scan+rvv10 | 500 | Na20Sb4O4 | 21.218 | 22 | −58040.27051 | 4.0943 5.4449 | 0.176 | 0.0015 |
| Our DFT code | r2scan+rvv10 | 500 | Na20Sb4O4 | 21.431 | 22 | −58040.26767 | 4.0277 5.3381 | −0.125 | 0.0017 |
| Our DFT code | r2scan+rvv10 | 500 | Na20Sb4O4 | 21.431 | 22 | −58040.25933 | 4.0218 5.3330 | −0.065 | 0.0010 |
| Our DFT code | r2scan+rvv10 | 500 | Na20Sb4O4 | 21.431 | 22 | −58040.27431 | 4.0104 5.3418 | −0.112 | 0.0014 |
| Our DFT code | r2scan+rvv10 | 500 | Na20Sb4O4 | 20.798 | 22 | −58040.24004 | 4.2450 5.6646 | 0.753 | 0.0015 |
| Our DFT code | r2scan+rvv10 | 500 | Na20Sb4O4 | 21.647 | 22 | −58040.26013 | 3.9465 5.2309 | −0.354 | 0.0021 |
| Our DFT code | hse06 | 500 | Na20Sb4O4 | 21.218 | 6 | −57966.95174 | 3.8626 5.3586 |  |  |
| Our DFT code | r2scan+rvv10 | 500 | Na20Sb4O4 | 20.798 | 8 | −58040.23328 | 4.2459 5.6649 |  |  |
| Our DFT code | r2scan+rvv10 | 500 | Na20Sb4O4 | 21.218 | 8 | −58040.26350 | 4.0953 5.4452 |  |  |
| Our DFT code | r2scan+rvv10 | 500 | Na20Sb4O4 | 21.647 | 8 | −58040.25286 | 3.9475 5.2312 |  |  |
| Our DFT code | hse06 | 500 | Na20Sb4O4 | 20.798 | 6 | −57966.88164 | 4.0101 5.5807 |  |  |
| Our DFT code | hse06 | 500 | Na20Sb4O4 | 21.218 | 6 | −57966.95272 | 3.8680 5.3587 |  |  |
| Our DFT code | hse06 | 500 | Na20Sb4O4 | 21.647 | 6 | −57966.98274 | 3.7290 5.1425 |  |  |
